# Charges and bonding: Er3Al4O4F13, polymorph S2

Calculated with VASP (r²SCAN+rVV10, r²SCAN and HSE06).

The nominal charges in Er3Al4O4F13 are Er +3, Al +3, O -2 and F -1.

Charges and bonding of Er3Al4O4F13 in polymorph S2
Structure: S2 (P1), 48 atoms, standing for 100% of the weight at 300 K
That share includes any other orderings that were assigned to it
4f electrons kept in the core: Er
Method: Bader basins of the density in r²SCAN with rVV10, by critic2

Bader charges (e) and basin volumes (Å³), as each element's mean (± is the change with lighter settings and to HSE06, and at least 0.01)
Er: +2.25 ± 0.02, nominal charge +3, volume 12.7, sites from +2.19 to +2.31
Al: +2.53 ± 0.01, nominal charge +3, volume 3.3, sites from +2.51 to +2.57
O: -1.54 ± 0.01, nominal charge -2, volume 14.2, sites from -1.58 to -1.52
F: -0.82 ± 0.01, nominal charge -1, volume 14.1, sites from -0.86 to -0.80
Nominal charges are assumed with the formula, for every polymorph alike, and need not be this structure's oxidation states

Hirshfeld charges (e), as each element's mean
Er +0.71, Al +0.38, O -0.35, F -0.18

Least density on the line between neighbours (e/Å³), as a mean, with their mean distance and the ELF there
Al–O: 0.55 at 1.85 Å, ELF 0.71
Al–F: 0.54 at 1.79 Å, ELF 0.63
Er–O: 0.46 at 2.28 Å, ELF 0.23
Er–F: 0.45 at 2.22 Å, ELF 0.16
Only the outer shell of Al counts in this ELF, which raises it beside that element even where a bond is ionic. A high value there doesn't show covalent bonding.

Range of the smooth density's electrostatic energy at the nuclei, among each element's sites (eV; not core levels: no exchange, correlation or one-centre terms)
Er 0.75, Al 0.83, O 0.28, F 0.95

Wall time and hardware
Rough PBE steps, only to start the orbitals (for the charges), in VASP at 600 eV, 48 atoms of S2 (P1), 12 k-points, 198 bands: 485 s on 16 CPU cores (Intel(R) Xeon(R) Processor)
r²SCAN+rVV10, self-consistent (for the charges), in VASP at 600 eV, 48 atoms of S2 (P1), 12 k-points, 198 bands: 619 s on 16 CPU cores (Intel(R) Xeon(R) Processor)
r²SCAN+rVV10, ELF of converged orbitals (for the charges), in VASP at 600 eV, 48 atoms of S2 (P1), 12 k-points, 200 bands: 16 s on 16 CPU cores (Intel(R) Xeon(R) Processor)
Rough PBE steps, only to start the orbitals (for the charges' error bars), in VASP at 500 eV, 48 atoms of S2 (P1), 2 k-points, 198 bands: 44 s on 16 CPU cores (AMD EPYC)
r²SCAN, self-consistent (for the charges' error bars), in VASP at 500 eV, 48 atoms of S2 (P1), 2 k-points, 198 bands: 78 s on 16 CPU cores (AMD EPYC)
HSE06, self-consistent from converged r²SCAN orbitals (for the charges' error bars), in VASP at 500 eV, 48 atoms of S2 (P1), 2 k-points, 176 bands: 374 s on 16 CPU cores (AMD EPYC)
Bader basins in critic2, 48 atoms of S2 (P1), grid 90×180×216: 16.3 s with 16 CPU threads (Intel(R) Xeon(R) Processor)
Hirshfeld charges in critic2, 48 atoms of S2 (P1), grid 90×180×216: 39.7 s with 16 CPU threads (Intel(R) Xeon(R) Processor)
